# A pull to the peak of the stress for S12: Zr5Po4F12

Its self-consistent runs, the preliminary ones and those for corrections included. Energies and band edges depend on the program, functional, cutoff and k-points. Identical rows are listed once. This build of our DFT code has its own zero of energy, so its totals and levels can't be compared with an earlier build's, and its gaps can differ too
| Program | Functional | Cutoff (eV) | Cell | Å³/atom | k-points | Energy (eV) | Pressure (GPa) | Largest force (eV/Å) |
| --- | --- | --- | --- | --- | --- | --- | --- | --- |
| Our DFT code | r2scan+rvv10 | 500 | Zr10Po8F24 | 21.461 | 25 | −236.78100 | −0.000 | 0.0028 |
| Our DFT code | r2scan+rvv10 | 500 | Zr10Po8F24 | 21.461 | 55 | −236.78065 | −0.001 | 0.0106 |
| Our DFT code | r2scan+rvv10 | 500 | Zr10Po8F24 | 21.554 | 41 | −236.78301 | 0.123 | 0.0019 |
| Our DFT code | r2scan+rvv10 | 500 | Zr10Po8F24 | 21.771 | 41 | −236.77070 | −0.344 | 0.0017 |
| Our DFT code | r2scan+rvv10 | 500 | Zr10Po8F24 | 21.771 | 41 | −236.77482 | −0.157 | 0.0002 |
| Our DFT code | r2scan+rvv10 | 500 | Zr10Po8F24 | 21.553 | 41 | −236.77567 | 0.086 | 0.0014 |
| Our DFT code | r2scan+rvv10 | 500 | Zr10Po8F24 | 21.553 | 41 | −236.78089 | 0.098 | 0.0010 |
| Our DFT code | r2scan+rvv10 | 500 | Zr10Po8F24 | 21.553 | 41 | −236.77872 | 0.128 | 0.0003 |
| Our DFT code | r2scan+rvv10 | 500 | Zr10Po8F24 | 21.656 | 41 | −236.78738 | −0.065 | 0.0017 |
| Our DFT code | r2scan+rvv10 | 500 | Zr10Po8F24 | 22.239 | 41 | −236.71738 | −0.225 | 0.0008 |
| Our DFT code | r2scan+rvv10 | 500 | Zr10Po8F24 | 22.224 | 41 | −236.71876 | −0.193 | 0.0010 |
| Our DFT code | r2scan+rvv10 | 500 | Zr10Po8F24 | 22.973 | 41 | −236.59681 | 0.049 | 0.0015 |
| Our DFT code | r2scan+rvv10 | 500 | Zr10Po8F24 | 23.072 | 41 | −236.60181 | −0.077 | 0.0004 |
| Our DFT code | r2scan+rvv10 | 500 | Zr10Po8F24 | 23.083 | 41 | −236.60280 | −0.109 | 0.0004 |
| Our DFT code | r2scan+rvv10 | 500 | Zr10Po8F24 | 23.064 | 41 | −236.60652 | −0.171 | 0.0004 |
| Our DFT code | r2scan+rvv10 | 500 | Zr10Po8F24 | 22.996 | 41 | −236.61502 | −0.299 | 0.0002 |
| Our DFT code | r2scan+rvv10 | 500 | Zr10Po8F24 | 22.901 | 41 | −236.62884 | −0.495 | 0.0007 |
| Our DFT code | r2scan+rvv10 | 500 | Zr10Po8F24 | 22.784 | 41 | −236.64731 | −0.639 | 0.0010 |
| Our DFT code | r2scan+rvv10 | 500 | Zr10Po8F24 | 22.647 | 41 | −236.66208 | −0.738 | 0.0013 |
| Our DFT code | r2scan+rvv10 | 500 | Zr10Po8F24 | 22.738 | 41 | −236.65713 | −0.671 | 0.0001 |
| Our DFT code | r2scan+rvv10 | 500 | Zr10Po8F24 | 22.718 | 41 | −236.66118 | −0.664 | 0.0003 |
| Our DFT code | r2scan+rvv10 | 500 | Zr10Po8F24 | 22.655 | 41 | −236.67259 | −0.639 | 0.0002 |
| Our DFT code | r2scan+rvv10 | 500 | Zr10Po8F24 | 22.258 | 41 | −236.71020 | −0.321 | 0.0011 |
| Our DFT code | r2scan+rvv10 | 500 | Zr10Po8F24 | 22.274 | 41 | −236.71295 | −0.257 | 0.0007 |
